# Vibrations at the zone centre, in DFT: NaZn2AsSe, polymorph S233

The nominal charges in NaZn2AsSe are Na +1, Zn +2, As -3 and Se -2.

Settings, polymorph S233 of NaZn2AsSe
Our DFT code, 500 eV, 0 K, no spin or spin–orbit coupling; structure and forces: r²SCAN+rVV10
error bars cover: k-mesh, cutoff, step and force noise; never the functional's error or temperature
not calculated: wave vectors other than Γ, anharmonicity

Optical modes at Γ, polymorph S233 of NaZn2AsSe: P6_3mc, 10 atoms, 21.24 Å³/atom
modes: 27; imaginary: 0; noise floor of the force constants, for the lowest mode: 1 cm⁻¹
total energy at rest: -3696.1665 eV/atom, comparable only within one build of our DFT code
Raman active: 4A1 + 4E1 + 5E2; infrared active: 4A1 + 4E1; silent: 5B1
mode  cm⁻¹         symmetry  kinetic energy; motion
1     39.7         E2        Zn 48%, As 40%
2     42.7         E2        Zn 44%, Se 37%
12    153.5 ± 0.4  E1        Se 49%, Zn 36%, Na 15%
17    282.3        E2        Zn 52%, As 48%; stretches Zn–As
18    282.3 ± 0.7  E1        Zn 52%, As 48%; stretches Zn–As

Wall time and hardware
Our DFT code, r²SCAN+rVV10, a relaxation of the cell and the atoms: 10 atoms (P6_3mc at rest), 8×8×2 k-points, 500 eV, 50 s on 16 CPU threads (Intel(R) Xeon(R) Processor @ 2.30GHz)
Our DFT code, r²SCAN+rVV10, the forces and stress at rest: 10 atoms (P6_3mc at rest), 8×8×2 k-points, 500 eV, 12 s on 16 CPU threads (Intel(R) Xeon(R) Processor @ 2.30GHz)
Our DFT code, r²SCAN+rVV10, the forces of a displaced cell: 10 atoms (P6_3mc at rest), 8×8×2 k-points, 500 eV, 32 s (median of 2 runs) on 16 CPU threads (Intel(R) Xeon(R) Processor)
Our DFT code, r²SCAN+rVV10, the forces of a displaced cell: 10 atoms (P6_3mc at rest), 8×8×2 k-points, 500 eV, 34 s (median of 8 runs) on 16 CPU threads (Intel(R) Xeon(R) Processor @ 2.30GHz)
Our DFT code, r²SCAN+rVV10, the forces of a frozen mode: 10 atoms (P6_3mc at rest), 8×8×2 k-points, 500 eV, 24 s (median of 2 runs) on 16 CPU threads (Intel(R) Xeon(R) Processor @ 2.30GHz)
Our DFT code, r²SCAN+rVV10, the forces of a frozen mode: 10 atoms (P6_3mc at rest), 8×8×2 k-points, 500 eV, 26 s (median of 2 runs) on 16 CPU threads (Intel(R) Xeon(R) Processor)
Our DFT code, r²SCAN+rVV10, the forces of a frozen mode: 10 atoms (P6_3mc at rest), 12×12×3 k-points, 500 eV, 61 s (median of 4 runs) on 16 CPU threads (Intel(R) Xeon(R) Processor @ 2.30GHz)
Our DFT code, r²SCAN+rVV10, the forces of a frozen mode: 10 atoms (P6_3mc at rest), 8×8×2 k-points, 650 eV, 27 s (median of 3 runs) on 16 CPU threads (Intel(R) Xeon(R) Processor @ 2.30GHz)
Our DFT code, r²SCAN+rVV10, the forces of a frozen mode: 10 atoms (P6_3mc at rest), 8×8×2 k-points, 650 eV, 39 s on 16 CPU threads (Intel(R) Xeon(R) Processor)
